# A search for the first reaction for S39: TaVCu18As3PO24

Its self-consistent runs, the preliminary ones and those for corrections included. Energies and band edges depend on the cutoff and k-points, and different programs and functionals share no zero
| Program | Functional | Cutoff (eV) | Cell | Å³/atom | k-points | Energy (eV) | Pressure (GPa) | Largest force (eV/Å) |
| --- | --- | --- | --- | --- | --- | --- | --- | --- |
| VASP | r2scan+rvv10 (spin) | 500 | Cu2O2 | 10.677 | 42 | −35.73753 |  | 0.0055 |
| VASP | r2scan+rvv10 (spin) | 600 | Cu2O2 | 10.638 | 57 | −35.72753 | −0.049 | 0.0028 |
| VASP | r2scan+rvv10 | 500 | Cu2O2 | 10.638 | 86 | −35.61277 |  | 0.0047 |
| VASP | r2scan+rvv10 (spin) | 500 | Cu2O2 | 10.638 | 86 | −35.73979 |  | 0.0046 |
| VASP | r2scan+rvv10 (spin) | 500 | Cu2O2 | 10.638 | 86 | −35.78829 |  | 0.0045 |
| VASP | r2scan+rvv10 (spin) | 500 | Cu4O4 | 10.638 | 48 | −71.57899 |  | 0.0021 |
| VASP | r2scan+rvv10 (spin) | 500 | Cu4O4 | 10.638 | 48 | −71.57279 |  | 0.0023 |
| VASP | r2scan+rvv10 (spin) | 500 | Cu4O4 | 10.638 | 50 | −71.60525 |  | 0.1669 |
| VASP | r2scan+rvv10 (spin) | 500 | Cu2O2 | 10.638 | 95 | −35.73916 |  | 0.0037 |
| VASP | r2scan+rvv10 (spin) | 500 | Cu8O8 | 10.638 | 24 | −143.19536 |  | 0.0030 |
| VASP | r2scan+rvv10 (spin) | 500 | Cu4O4 | 10.638 | 44 | −71.63943 |  | 0.0031 |
| VASP | r2scan+rvv10 (spin) | 500 | Cu2O2 | 10.638 | 88 | −35.73871 |  | 0.0046 |
| VASP | r2scan+rvv10 (spin) | 600 | Cu4O4 | 10.655 | 21 | −71.61340 | 0.177 | 0.0060 |
| VASP | r2scan+rvv10 | 600 | Cu2O2 | 10.623 | 57 | −35.60779 | −0.073 | 0.0115 |
| VASP | r2scan+rvv10 (spin) | 600 | Cu4O4 | 10.655 | 58 | −71.61332 | −0.104 | 0.0072 |
| VASP | r2scan+rvv10 | 600 | Cu2O2 | 10.623 | 728 | −35.60753 | −0.034 | 0.0119 |
| VASP | r2scan+rvv10 (spin) | 500 | Cu6As4O16 | 11.381 | 10 | −241.52475 |  | 0.5068 |
| VASP | r2scan+rvv10 (spin) | 600 | Cu6As4O16 | 11.255 | 10 | −241.53754 | −0.020 | 0.0106 |
| VASP | r2scan+rvv10 (spin) | 600 | Cu6As4O16 | 11.255 | 34 | −241.53813 | −0.003 | 0.0109 |
| VASP | r2scan+rvv10 | 500 | Cu6As4O16 | 11.255 | 16 | −239.69889 |  | 0.5558 |
| VASP | r2scan+rvv10 (spin) | 500 | Cu6As4O16 | 11.255 | 16 | −241.58876 |  | 0.0208 |
| VASP | r2scan+rvv10 (spin) | 500 | Cu6As4O16 | 11.255 | 16 | −241.67878 |  | 0.1320 |
| VASP | r2scan+rvv10 (spin) | 500 | Cu6As4O16 | 11.255 | 16 | −241.62341 |  | 0.0661 |
| VASP | r2scan+rvv10 (spin) | 500 | Cu6As4O16 | 11.255 | 16 | −241.63753 |  | 0.1377 |
| VASP | r2scan+rvv10 (spin) | 600 | Cu6As4O16 | 11.255 | 30 | −241.62855 | 0.015 | 0.1420 |
| VASP | r2scan+rvv10 (spin) | 500 | V2Cu2O6 | 9.872 | 14 | −106.99961 |  | 0.2339 |
| VASP | r2scan+rvv10 | 600 | V2Cu2O6 | 9.734 | 14 | −107.05013 | 0.247 | 0.0099 |
| VASP | r2scan+rvv10 | 600 | V2Cu2O6 | 9.734 | 40 | −107.05053 | 0.063 | 0.0083 |
| VASP | r2scan+rvv10 (spin) | 500 | V2Cu2O6 | 9.734 | 18 | −107.01932 |  | 0.0176 |
| VASP | r2scan+rvv10 | 500 | V2Cu2O6 | 9.734 | 18 | −107.01932 |  | 0.0178 |
| VASP | r2scan+rvv10 (spin) | 500 | Ta2P2O10 | 11.914 | 8 | −216.38634 |  | 0.1196 |
| VASP | r2scan+rvv10 | 600 | Ta2P2O10 | 11.618 | 8 | −216.46230 | −0.025 | 0.0230 |
| VASP | r2scan+rvv10 | 600 | Ta2P2O10 | 11.618 | 26 | −216.46298 | −0.044 | 0.0224 |
| VASP | r2scan+rvv10 | 600 | O1H2 | 650.000 | 1 | −15.06425 | −0.002 | 0.0013 |
| VASP | r2scan+rvv10 | 600 | O1H2 | 650.000 | 1 | −15.06427 | −0.002 | 0.0012 |
| VASP | r2scan+rvv10 (spin) | 500 | H24O12 | 7.553 | 6 | −189.25167 |  | 0.1471 |
| VASP | r2scan+rvv10 | 600 | H24O12 | 7.623 | 6 | −189.36414 | 0.038 | 0.0126 |
| VASP | r2scan+rvv10 | 600 | H24O12 | 7.623 | 16 | −189.36346 | −0.243 | 0.0133 |
| VASP | r2scan+rvv10 (spin) | 500 | H24O12 | 7.799 | 6 | −189.14530 |  | 0.1302 |
| VASP | r2scan+rvv10 | 600 | H24O12 | 7.701 | 6 | −189.29032 | 0.011 | 0.0062 |
| VASP | r2scan+rvv10 | 600 | H24O12 | 7.701 | 18 | −189.29003 | −0.193 | 0.0065 |
| VASP | r2scan+rvv10 (spin) | 500 | H8O4 | 6.227 | 12 | −63.04217 |  | 0.1829 |
| VASP | r2scan+rvv10 | 600 | H8O4 | 6.064 | 12 | −63.09340 | 0.126 | 0.0226 |
| VASP | r2scan+rvv10 | 600 | H8O4 | 6.064 | 40 | −63.09294 | −0.169 | 0.0225 |
| VASP | r2scan+rvv10 (spin) | 500 | Cu9H2As4O20 | 11.386 | 8 | −310.84300 |  | 0.3997 |
| VASP | r2scan+rvv10 (spin) | 600 | Cu9H2As4O20 | 11.237 | 8 | −310.92164 | 0.018 | 0.0256 |
| VASP | r2scan+rvv10 (spin) | 600 | Cu9H2As4O20 | 11.237 | 52 | −310.92244 | −0.041 | 0.0237 |
| VASP | r2scan+rvv10 | 500 | Cu9H2As4O20 | 11.237 | 19 | −308.81346 |  | 0.5546 |
| VASP | r2scan+rvv10 (spin) | 500 | Cu9H2As4O20 | 11.237 | 19 | −310.97936 |  | 0.0680 |
| VASP | r2scan+rvv10 (spin) | 500 | Cu9H2As4O20 | 11.237 | 19 | −311.11124 |  | 0.1972 |
| VASP | r2scan+rvv10 (spin) | 500 | Cu9H2As4O20 | 11.237 | 19 | −311.10599 |  | 0.1829 |
| VASP | r2scan+rvv10 (spin) | 500 | Cu9H2As4O20 | 11.237 | 19 | −311.01352 |  | 0.2377 |
| VASP | r2scan+rvv10 (spin) | 500 | Cu9H2As4O20 | 11.237 | 19 | −311.08942 |  | 0.1810 |
| VASP | r2scan+rvv10 (spin) | 500 | Cu9H2As4O20 | 11.237 | 19 | −311.14962 |  | 0.2223 |
| VASP | r2scan+rvv10 (spin) | 500 | Cu9H2As4O20 | 11.237 | 19 | −311.14107 |  | 0.2096 |
| VASP | r2scan+rvv10 (spin) | 600 | Cu9H2As4O20 | 11.237 | 31 | −311.09312 | −0.171 | 0.1729 |
| VASP | r2scan+rvv10 (spin) | 500 | Ta9V1O25 | 13.617 | 6 | −723.97254 |  | 0.2615 |
| VASP | r2scan+rvv10 | 600 | Ta9V1O25 | 13.466 | 6 | −724.06855 | 0.009 | 0.0094 |
| VASP | r2scan+rvv10 | 600 | Ta9V1O25 | 13.466 | 12 | −724.06712 | 0.028 | 0.0109 |
| VASP | r2scan+rvv10 (spin) | 500 | Cu8H4P4O20 | 11.097 | 8 | −302.37823 |  | 0.5816 |
| VASP | r2scan+rvv10 (spin) | 600 | Cu8H4P4O20 | 10.911 | 8 | −302.52792 | 0.025 | 0.0095 |
| VASP | r2scan+rvv10 (spin) | 600 | Cu8H4P4O20 | 10.911 | 22 | −302.53139 | 0.003 | 0.0116 |
| VASP | r2scan+rvv10 | 500 | Cu8H4P4O20 | 10.911 | 10 | −299.90843 |  | 0.6497 |
| VASP | r2scan+rvv10 (spin) | 500 | Cu8H4P4O20 | 10.911 | 10 | −302.54088 |  | 0.0707 |
| VASP | r2scan+rvv10 (spin) | 500 | Cu8H4P4O20 | 10.911 | 10 | −302.65121 |  | 0.2245 |
| VASP | r2scan+rvv10 (spin) | 500 | Cu8H4P4O20 | 10.911 | 11 | −302.61928 |  | 0.2163 |
| VASP | r2scan+rvv10 (spin) | 500 | Cu8H4P4O20 | 10.911 | 10 | −302.53872 |  | 0.0705 |
| VASP | r2scan+rvv10 (spin) | 500 | Cu8H4P4O20 | 10.911 | 10 | −302.66989 |  | 0.2184 |
| VASP | r2scan+rvv10 (spin) | 600 | Cu8H4P4O20 | 10.911 | 16 | −302.66115 | −0.056 | 0.1600 |
